# Excerpts of the magnetic runs: Na9CaCu9Hg6Pd2Br36 (part 2 of 2)

These runs are our DFT code's, and start from VASP's structure. Unless another functional is named they are based on r²SCAN, with a Hubbard U where the polymorph has one.

The nominal charges in Na9CaCu9Hg6Pd2Br36 are Na +1, Ca +2, Cu +1, Hg +2, Pd +2 and Br -1.

The routes to the ground state at that U, polymorph S12. Each is named for its start, which the run is free to leave. The fillings tried have the nominal charge's count of electrons, or one within an electron of it. Where none of them beat the state that the search began with, an element's lowest filling is that state's
route                          E (eV)         gap (eV)  moments (μB)
lowest of all                  -272434.93141  0.071     Cu |m| 0.00 to 0.12 Pd +0.44,+0.01
each element's lowest filling  -272434.9314   0.071     Cu |m| 0.00 to 0.12 Pd +0.44,+0.01
Our code's search              -272434.9314   0.071     Cu |m| 0.00 to 0.12 Pd +0.44,+0.01
U-ramping                      -272434.88798  0.21      Pd -0.00,-0.00

The state that goes on, after relaxation of the cell and atoms in r²SCAN+U+D4, polymorph S12
state      atoms  volume (Å³ an atom)  space group  E (eV)         gap (eV)  moments (μB)
filling 1  63     27.613               P1           -272440.98231  0.033     Cu |m| 0.00 to 0.23 Pd +0.79,+0.03

The primitive cell to which the supercells and wavevectors below refer, and its spins, polymorph S12
a =  12.0593  -0.0135   0.0139  (Å; length 12.059)
b =  -4.4857  11.6513   0.0208  (Å; length 12.485)
c =  -3.5393  -5.4699  12.3701  (Å; length 13.981)
element  fractional position   moment (μB)
Pd       0.5525 0.0694 0.6806  +0.79


The order that is called the lowest from here on, polymorph S12
uu in 100/010/002


Our DFT code, HSE06, polymorph S12, the lowest order, run in supercell 100/010/002
Crystal: 126 atoms, lattice volume = 3479.231 Å³
Magnetization: 0.0000 μB (670.0000 up, 670.0000 down)
Absolute magnetization: 3.5049 μB (∫|ρ↑−ρ↓|, with the PAW one-centre terms)
E sigma→0 (E₀):  -543960.990484 eV

Our DFT code, HSE06, polymorph S12, a rival (ud in 100/010/002), run in supercell 100/010/002
Crystal: 126 atoms, lattice volume = 3479.231 Å³
Magnetization: 0.0000 μB (670.0000 up, 670.0000 down)
Absolute magnetization: 3.4980 μB (∫|ρ↑−ρ↓|, with the PAW one-centre terms)
E sigma→0 (E₀):  -543960.990115 eV


No Monte Carlo for polymorph S12, as the fit doesn't determine the couplings: it misses an order that is left out by over two fifths of the rms energy
range of the orders' energies, a spin, over k_B (K): 6.49

The lowest order after its own relaxation in r²SCAN+U+D4, polymorph S12. A supercell has its own k-mesh, so this energy doesn't compare with the primitive cell's
state         atoms  volume (Å³ an atom)  space group  E (eV)         gap (eV)  moments (μB)
lowest order  126    27.613               P1           -544881.96301  0.035     Cu |m| 0.00 to 0.23 Pd +0.79,+0.02,+0.79,+0.02


Our DFT code, the lowest of the runs with spin–orbit coupling, polymorph S12. Fully relativistic potentials give this energy a zero of its own.
  R²SCAN+U gives a shell that isn't half full too little orbital moment, in an f shell by several times, so its orbital and total
  moments here are unreliable
Magnetization: |M| = 0.0180 μB,  M = (+0.0056, -0.0073, +0.0155) μB
E sigma→0 (E₀):  -544263.045783 eV
--- Hubbard shell moments (per corrected site; Tr N in electrons; μ in μ_B) ---
  shell 0 (Pd): Tr N=9.1599  μ_S=(+0.5602, +0.5094, +0.1695)  μ_L=(+0.0519, +0.1028, +0.0595)  μ=(+0.6120, +0.6121, +0.2291)
  shell 1 (Pd): Tr N=9.1564  μ_S=(+0.0201, +0.0176, +0.0061)  μ_L=(+0.0015, +0.0030, +0.0020)  μ=(+0.0215, +0.0206, +0.0081)
  shell 2 (Pd): Tr N=9.1599  μ_S=(+0.5602, +0.5094, +0.1695)  μ_L=(+0.0519, +0.1028, +0.0595)  μ=(+0.6120, +0.6121, +0.2291)
  shell 3 (Pd): Tr N=9.1564  μ_S=(+0.0201, +0.0176, +0.0061)  μ_L=(+0.0015, +0.0030, +0.0020)  μ=(+0.0215, +0.0206, +0.0081)

On the structure relaxed in HSE06+D4, polymorph S12 (126 atoms, P1, 27.558 Å³ an atom). The gaps are between the points of a coarse k-mesh, and so are upper limits
method and order        E (eV)         gap (eV)  net moment (μB)  moments (μB)
HSE06+D4, lowest order  -543990.51137  1.602     0.0              Pd +0.00,+0.00,+0.00,+0.00
runs in which some moments turned over or changed size, to under a third, and which so ended in another state than they started in: that relaxation
before its relaxations r²SCAN+U gave this order next to no gap, so these gaps come from the relaxations, from the exact exchange or from the coarse mesh

Our DFT code, HSE06+D4, polymorph S12: the lowest order once more, with slower mixing, since none of the final hybrid runs ended in it. It is on the structure that r²SCAN+U+D4 relaxed, at 500 eV and on a 1×1×1 k-mesh
Crystal: 126 atoms, lattice volume = 3479.233 Å³
Magnetization: 0.0000 μB (670.0000 up, 670.0000 down)
Absolute magnetization: 3.5048 μB (∫|ρ↑−ρ↓|, with the PAW one-centre terms)
E sigma→0 (E₀):  -543988.418569 eV
gap on that mesh (eV): 0.230
element  moment in r²SCAN+U (μB)  in HSE06 (μB)
Pd       +0.79                    +0.60
Pd       +0.79                    +0.60

Starting structure, polymorph S57, as r²SCAN+rVV10 relaxed it
atoms  volume (Å³ an atom)
63     27.480

Our DFT code, linear response in r²SCAN+U, polymorph S57, in a first state, with U in = Pd 4.0 eV, cell repeated 1×1×1
Crystal: 63 atoms, lattice volume = 1731.241 Å³
Pd (atom 55 and its equivalents): n₀ = 9.1672, χ₀ = -0.2134 eV⁻¹, χ = -0.1049 eV⁻¹, U = 4.852 eV
Pd (atom 56 and its equivalents): n₀ = 9.1063, χ₀ = -0.1746 eV⁻¹, χ = -0.1005 eV⁻¹, U = 4.226 eV

U by element, polymorph S57. The U used comes from the state before the last search, as the mean over that element's sites, and the last column is how far it moves when recalculated in that search's lowest state
element  U used (eV)  from             change (eV)
Pd       4.54         linear response  no usable value

Occupation-matrix control in r²SCAN+U, polymorph S57, Pd with 8 electrons: 12 of 12 starts converged, and the lowest 12 end within 1 meV an ion of each other
above lowest (eV an ion)  gap (eV)  moments (μB)
0.0000                    0.45      Pd +0.00,-0.00

Our DFT code, U-ramping in r²SCAN+U, polymorph S57 (some columns)
ramp step   1: up U = 0.0000 eV  F+E_penalty+E_count = -272437.81513190 eV  (n_scf = 26, accepted)
ramp step   2: up U = 0.2500 eV  F+E_penalty+E_count = -272437.67440268 eV  (n_scf = 10, accepted)
ramp step   3: up U = 0.5000 eV  F+E_penalty+E_count = -272437.53417777 eV  (n_scf = 10, accepted)
ramp step   4: up U = 1.0000 eV  F+E_penalty+E_count = -272437.25517566 eV  (n_scf = 11, accepted)
ramp step   5: up U = 1.5000 eV  F+E_penalty+E_count = -272436.97800934 eV  (n_scf = 11, accepted)
ramp step   6: up U = 2.2500 eV  F+E_penalty+E_count = -272436.56549676 eV  (n_scf = 12, accepted)
ramp step   7: up U = 3.0000 eV  F+E_penalty+E_count = -272436.15664911 eV  (n_scf = 11, accepted)
ramp step   8: up U = 3.7500 eV  F+E_penalty+E_count = -272435.75128528 eV  (n_scf = 12, accepted)
ramp step   9: up U = 4.5000 eV  F+E_penalty+E_count = -272435.34928742 eV  (n_scf = 11, accepted)
ramp step  10: up U = 4.5400 eV  F+E_penalty+E_count = -272435.32794067 eV  (n_scf = 8, accepted)

The routes to the ground state at that U, polymorph S57. Each is named for its start, which the run is free to leave. The fillings tried have the nominal charge's count of electrons, or one within an electron of it. Where none of them beat the state that the search began with, an element's lowest filling is that state's
route                          E (eV)         gap (eV)  moments (μB)
lowest of all                  -272435.32794  0.447     Pd -0.00,-0.00
each element's lowest filling  -272435.32792  0.446     Pd +0.00,+0.00
Our code's search              -272435.32794  0.447     Pd +0.00,+0.00
U-ramping                      -272435.32794  0.447     Pd -0.00,-0.00

Starting structure, polymorph S6, as r²SCAN+rVV10 relaxed it
atoms  volume (Å³ an atom)
63     27.000

Our DFT code, linear response in r²SCAN+U, polymorph S6, in a first state, with U in = Pd 4.0 eV, cell repeated 1×1×1
Crystal: 63 atoms, lattice volume = 1700.999 Å³
Pd (atom 55 and its equivalents): n₀ = 9.1730, χ₀ = -0.2433 eV⁻¹, χ = -0.1088 eV⁻¹, U = 5.086 eV
Pd (atom 56 and its equivalents): n₀ = 9.1529, χ₀ = -0.2177 eV⁻¹, χ = -0.1061 eV⁻¹, U = 4.832 eV

Our DFT code, linear response in r²SCAN+U, polymorph S6, in the lowest state of an earlier search, with U in = Pd 4.96 eV, cell repeated 1×1×1
Crystal: 63 atoms, lattice volume = 1700.999 Å³
Pd (atom 55 and its equivalents): n₀ = 9.1939, χ₀ = -0.3082 eV⁻¹, χ = -0.1029 eV⁻¹, U = 6.475 eV
Pd (atom 56 and its equivalents): n₀ = 9.1657, χ₀ = -0.2115 eV⁻¹, χ = -0.1044 eV⁻¹, U = 4.851 eV

Our DFT code, linear response in r²SCAN+U, polymorph S6, in the lowest state of the search below, with U in = Pd 5.66 eV, cell repeated 1×1×1
Crystal: 63 atoms, lattice volume = 1700.999 Å³
Pd (atom 55 and its equivalents): n₀ = 9.1992, χ₀ = -0.2696 eV⁻¹, χ = -0.0964 eV⁻¹, U = 6.664 eV
Pd (atom 56 and its equivalents): n₀ = 9.1763, χ₀ = -0.2098 eV⁻¹, χ = -0.1031 eV⁻¹, U = 4.930 eV



Occupation-matrix control in r²SCAN+U, polymorph S6, Pd with 9 electrons on one of the cell's two Pd ions, over which the whole cell's energy is shared, while the others start as they last ended: 5 of 5 starts converged (the shell has 5 high-spin fillings), and the lowest 5 are listed
start                                  above lowest (eV an ion)  gap (eV)  moments (μB)
↑ z2 xz yz x2-y2 xy, ↓ z2 xz yz xy     0.0000                    0.07      Pd +0.40,+0.08
↑ z2 xz yz x2-y2 xy, ↓ z2 yz x2-y2 xy  0.0082                    0.06      Pd +0.38,+0.07
↑ z2 xz yz x2-y2 xy, ↓ xz yz x2-y2 xy  0.0083                    0.06      Pd +0.38,+0.08
↑ z2 xz yz x2-y2 xy, ↓ z2 xz x2-y2 xy  0.0084                    0.06      Pd +0.39,+0.07
↑ z2 xz yz x2-y2 xy, ↓ z2 xz yz x2-y2  1.4870                    0.08      Cu |m| 0.00 to 0.11 Pd +1.01,+0.07

Occupation-matrix control in r²SCAN+U, polymorph S6, Pd with 8 electrons on one of the cell's two Pd ions, over which the whole cell's energy is shared, while the others start as they last ended: 12 of 12 starts converged, and the lowest 10 end within 1 meV an ion of each other
above lowest (eV an ion)  gap (eV)  moments (μB)
0.0000                    0.07      Pd +0.40,+0.09

Our DFT code, U-ramping in r²SCAN+U, polymorph S6 (some columns)
ramp step   1: up U = 0.0000 eV  F+E_penalty+E_count = -272437.97597356 eV  (n_scf = 26, accepted)
ramp step   2: up U = 0.2500 eV  F+E_penalty+E_count = -272437.83443769 eV  (n_scf = 10, accepted)
ramp step   3: up U = 0.5000 eV  F+E_penalty+E_count = -272437.69348211 eV  (n_scf = 11, accepted)
ramp step   4: up U = 1.0000 eV  F+E_penalty+E_count = -272437.41324039 eV  (n_scf = 11, accepted)
ramp step   5: up U = 1.5000 eV  F+E_penalty+E_count = -272437.13512149 eV  (n_scf = 11, accepted)
ramp step   6: up U = 2.2500 eV  F+E_penalty+E_count = -272436.72170151 eV  (n_scf = 12, accepted)
ramp step   7: up U = 3.0000 eV  F+E_penalty+E_count = -272436.31255925 eV  (n_scf = 12, accepted)
ramp step   8: up U = 3.7500 eV  F+E_penalty+E_count = -272435.90751125 eV  (n_scf = 12, accepted)
ramp step   9: up U = 4.5000 eV  F+E_penalty+E_count = -272435.50645104 eV  (n_scf = 12, accepted)
ramp step  10: up U = 5.2500 eV  F+E_penalty+E_count = -272435.10934497 eV  (n_scf = 13, accepted)
ramp step  11: up U = 5.6600 eV  F+E_penalty+E_count = -272434.89394286 eV  (n_scf = 12, accepted)

The routes to the ground state at that U, polymorph S6. Each is named for its start, which the run is free to leave. The fillings tried have the nominal charge's count of electrons, or one within an electron of it. Where none of them beat the state that the search began with, an element's lowest filling is that state's
route                          E (eV)         gap (eV)  moments (μB)
lowest of all                  -272434.91868  0.073     Pd +0.40,+0.08
each element's lowest filling  -272434.91864  0.073     Pd +0.40,+0.08
Our code's search              -272434.91103  0.063     Pd -0.38,-0.07
U-ramping                      -272434.89392  0.255     Pd -0.00,-0.00

The state that goes on, after relaxation of the cell and atoms in r²SCAN+U+D4, polymorph S6
state      atoms  volume (Å³ an atom)  space group  E (eV)         gap (eV)  moments (μB)
filling 1  63     27.676               P1           -272441.15216  0.027     Cu |m| 0.01 to 0.26 Pd +0.80,+0.80

The primitive cell to which the supercells and wavevectors below refer, and its spins, polymorph S6
a =  12.0208   0.0620   0.1002  (Å; length 12.021)
b =  -4.4200  11.6839  -0.0331  (Å; length 12.492)
c =  -3.7574  -5.6777  12.3572  (Å; length 14.109)
element  fractional position   moment (μB)
Pd       0.5556 0.0625 0.6700  +0.80
Pd       0.5641 0.7509 0.6911  +0.80







No Monte Carlo for polymorph S6, as the fit doesn't determine the couplings: it misses an order that is left out by over two fifths of the rms energy
range of the orders' energies, a spin, over k_B (K): 297

The lowest order after its own relaxation in r²SCAN+U+D4, polymorph S6. A supercell has its own k-mesh, so this energy doesn't compare with the primitive cell's
state         atoms  volume (Å³ an atom)  space group  E (eV)         gap (eV)  moments (μB)
lowest order  126    27.711               P1           -544882.22805  0.035     Cu |m| 0.01 to 0.26 Pd +0.80,+0.80,+0.80,-0.83


Our DFT code, the lowest of the runs with spin–orbit coupling, polymorph S6. Fully relativistic potentials give this energy a zero of its own.
  R²SCAN+U gives a shell that isn't half full too little orbital moment, in an f shell by several times, so its orbital and total
  moments here are unreliable
Magnetization: |M| = 1.9874 μB,  M = (-1.5378, -1.2585, +0.0352) μB
E sigma→0 (E₀):  -544263.320497 eV
--- Hubbard shell moments (per corrected site; Tr N in electrons; μ in μ_B) ---
  shell 0 (Pd): Tr N=9.1259  μ_S=(+0.6227, +0.5035, -0.0111)  μ_L=(+0.0995, +0.0732, +0.0164)  μ=(+0.7222, +0.5766, +0.0053)
  shell 1 (Pd): Tr N=9.1394  μ_S=(+0.6129, +0.4967, -0.0111)  μ_L=(+0.0670, +0.0782, +0.0262)  μ=(+0.6799, +0.5749, +0.0152)
  shell 2 (Pd): Tr N=9.1255  μ_S=(+0.6250, +0.5056, -0.0111)  μ_L=(+0.0990, +0.0742, +0.0168)  μ=(+0.7240, +0.5798, +0.0057)
  shell 3 (Pd): Tr N=9.1326  μ_S=(-0.6303, -0.5117, +0.0112)  μ_L=(-0.0619, -0.0779, -0.0250)  μ=(-0.6921, -0.5896, -0.0138)

On the structure relaxed in HSE06+D4, polymorph S6 (126 atoms, P1, 27.522 Å³ an atom). The gaps are between the points of a coarse k-mesh, and so are upper limits
method and order          E (eV)         gap (eV)  net moment (μB)  moments (μB)
HSE06+D4, lowest order    -543989.46789  1.107     0.0              Cu |m| 0.00 to 0.12 Br |m| 0.00 to 0.11 Pd +0.01,+1.11,-0.01,-1.11
HSE06+D4, parallel spins  -543989.46788  1.104     4.0              Cu |m| 0.00 to 0.12 Br |m| 0.00 to 0.11 Pd +0.01,+1.11,+0.01,+1.11
runs in which some moments turned over or changed size, to under a third, and which so ended in another state than they started in: that relaxation
before its relaxations r²SCAN+U gave this order next to no gap, so these gaps come from the relaxations, from the exact exchange or from the coarse mesh


Our DFT code, HSE06+D4, polymorph S6: the lowest order once more, with slower mixing, since none of the final hybrid runs ended in it. It is on the structure that r²SCAN+U+D4 relaxed, at 500 eV and on a 1×1×1 k-mesh
Crystal: 126 atoms, lattice volume = 3491.592 Å³
Magnetization: -2.0000 μB (669.0000 up, 671.0000 down)
Absolute magnetization: 7.3526 μB (∫|ρ↑−ρ↓|, with the PAW one-centre terms)
E sigma→0 (E₀):  -543986.912491 eV
gap on that mesh (eV): 0.222
element  moment in r²SCAN+U (μB)  in HSE06 (μB)
Cu       -0.26                    -0.35
Pd       +0.80                    +0.69
Pd       +0.80                    +0.11
Cu       -0.26                    -0.38
Pd       +0.80                    +0.67
Pd       -0.83                    -1.01
runs in which some moments turned over or changed size, to under a third, and which so ended in another state than they started in: this one

Starting structure, polymorph S7, as r²SCAN+rVV10 relaxed it
atoms  volume (Å³ an atom)
63     27.329

Our DFT code, linear response in r²SCAN+U, polymorph S7, in a first state, with U in = Pd 4.0 eV, cell repeated 1×1×1
Crystal: 63 atoms, lattice volume = 1721.760 Å³
Pd (atom 55 and its equivalents): n₀ = 9.1516, χ₀ = -0.2115 eV⁻¹, χ = -0.1062 eV⁻¹, U = 4.693 eV
Pd (atom 56 and its equivalents): n₀ = 9.1605, χ₀ = -0.2160 eV⁻¹, χ = -0.1055 eV⁻¹, U = 4.854 eV

U by element, polymorph S7. The U used comes from the state before the last search, as the mean over that element's sites, and the last column is how far it moves when recalculated in that search's lowest state
element  U used (eV)  from             change (eV)
Pd       4.77         linear response  no usable value

Occupation-matrix control in r²SCAN+U, polymorph S7, Pd with 8 electrons: 12 of 12 starts converged, and the lowest 12 end within 1 meV an ion of each other
above lowest (eV an ion)  gap (eV)  moments (μB)
0.0000                    0.35      Pd +0.00,+0.00

Our DFT code, U-ramping in r²SCAN+U, polymorph S7 (some columns)
ramp step   1: up U = 0.0000 eV  F+E_penalty+E_count = -272437.85416403 eV  (n_scf = 26, accepted)
ramp step   2: up U = 0.2500 eV  F+E_penalty+E_count = -272437.71239141 eV  (n_scf = 10, accepted)
ramp step   3: up U = 0.5000 eV  F+E_penalty+E_count = -272437.57117732 eV  (n_scf = 10, accepted)
ramp step   4: up U = 1.0000 eV  F+E_penalty+E_count = -272437.29036112 eV  (n_scf = 11, accepted)
ramp step   5: up U = 1.5000 eV  F+E_penalty+E_count = -272437.01160107 eV  (n_scf = 11, accepted)
ramp step   6: up U = 2.2500 eV  F+E_penalty+E_count = -272436.59711182 eV  (n_scf = 12, accepted)
ramp step   7: up U = 3.0000 eV  F+E_penalty+E_count = -272436.18678418 eV  (n_scf = 12, accepted)
ramp step   8: up U = 3.7500 eV  F+E_penalty+E_count = -272435.78043897 eV  (n_scf = 12, accepted)
ramp step   9: up U = 4.5000 eV  F+E_penalty+E_count = -272435.37796509 eV  (n_scf = 12, accepted)
ramp step  10: up U = 4.7700 eV  F+E_penalty+E_count = -272435.23401137 eV  (n_scf = 10, accepted)

The routes to the ground state at that U, polymorph S7. Each is named for its start, which the run is free to leave. The fillings tried have the nominal charge's count of electrons, or one within an electron of it. Where none of them beat the state that the search began with, an element's lowest filling is that state's
route                          E (eV)         gap (eV)  moments (μB)
lowest of all                  -272435.23401  0.347     Pd +0.00,+0.00
each element's lowest filling  -272435.23398  0.346     Pd -0.00,+0.00
Our code's search              -272435.23401  0.347     Pd +0.00,+0.00
U-ramping                      -272435.23401  0.347     Pd +0.00,+0.00

Starting structure, polymorph S894, as r²SCAN+rVV10 relaxed it
atoms  volume (Å³ an atom)
63     27.113

Our DFT code, linear response in r²SCAN+U, polymorph S894, in a first state, with U in = Pd 4.0 eV, cell repeated 1×1×1
Crystal: 63 atoms, lattice volume = 1708.123 Å³
Pd (atom 55 and its equivalents): n₀ = 9.1603, χ₀ = -0.2241 eV⁻¹, χ = -0.1054 eV⁻¹, U = 5.027 eV
Pd (atom 56 and its equivalents): n₀ = 9.1638, χ₀ = -0.2106 eV⁻¹, χ = -0.1030 eV⁻¹, U = 4.955 eV

U by element, polymorph S894. The U used comes from the state before the last search, as the mean over that element's sites, and the last column is how far it moves when recalculated in that search's lowest state
element  U used (eV)  from             change (eV)
Pd       4.99         linear response  no usable value

Occupation-matrix control in r²SCAN+U, polymorph S894, Pd with 8 electrons: 12 of 12 starts converged (the shell has 10 high-spin fillings), and the lowest 10 are listed
start                               above lowest (eV an ion)  gap (eV)  moments (μB)
↑ z2 xz yz x2-y2 xy, ↓ xz yz xy     0.0000                    0.43      Pd +0.01,-0.00
↑ z2 xz yz x2-y2 xy, ↓ z2 yz xy     0.0000                    0.44      Pd +0.00,-0.00
↑ z2 xz yz x2-y2 xy, ↓ z2 xz yz     0.0000                    0.44      Pd +0.01,-0.00
↑ z2 xz yz x2-y2 xy, ↓ z2 xz xy     0.0000                    0.44      Pd +0.00,-0.00
↑ z2 xz yz x2-y2 xy, ↓ yz x2-y2 xy  0.0000                    0.44      Pd +0.00,+0.00
↑ z2 xz yz x2-y2 xy, ↓ xz yz x2-y2  0.0000                    0.44      Pd +0.00,-0.00
↑ z2 xz yz x2-y2 xy, ↓ xz x2-y2 xy  0.0000                    0.41      Pd +0.03,+0.00
↑ z2 xz yz x2-y2 xy, ↓ z2 yz x2-y2  0.0000                    0.44      Pd +0.00,+0.00
↑ z2 xz yz x2-y2 xy, ↓ z2 x2-y2 xy  0.0000                    0.44      Pd +0.01,+0.00
↑ z2 xz yz x2-y2 xy, ↓ z2 xz x2-y2  0.0000                    0.40      Pd +0.03,+0.00

Our DFT code, U-ramping in r²SCAN+U, polymorph S894 (some columns)
ramp step   1: up U = 0.0000 eV  F+E_penalty+E_count = -272437.28226884 eV  (n_scf = 28, accepted)
ramp step   2: up U = 0.2500 eV  F+E_penalty+E_count = -272437.14299846 eV  (n_scf = 10, accepted)
ramp step   3: up U = 0.5000 eV  F+E_penalty+E_count = -272437.00423915 eV  (n_scf = 10, accepted)
ramp step   4: up U = 1.0000 eV  F+E_penalty+E_count = -272436.72818769 eV  (n_scf = 11, accepted)
ramp step   5: up U = 1.5000 eV  F+E_penalty+E_count = -272436.45399872 eV  (n_scf = 11, accepted)
ramp step   6: up U = 2.2500 eV  F+E_penalty+E_count = -272436.04600999 eV  (n_scf = 12, accepted)
ramp step   7: up U = 3.0000 eV  F+E_penalty+E_count = -272435.64177489 eV  (n_scf = 12, accepted)
ramp step   8: up U = 3.7500 eV  F+E_penalty+E_count = -272435.24114300 eV  (n_scf = 12, accepted)
ramp step   9: up U = 4.5000 eV  F+E_penalty+E_count = -272434.84403570 eV  (n_scf = 12, accepted)
ramp step  10: up U = 4.9900 eV  F+E_penalty+E_count = -272434.58648729 eV  (n_scf = 12, accepted)

The routes to the ground state at that U, polymorph S894. Each is named for its start, which the run is free to leave. The fillings tried have the nominal charge's count of electrons, or one within an electron of it. Where none of them beat the state that the search began with, an element's lowest filling is that state's
route                          E (eV)         gap (eV)  moments (μB)
lowest of all                  -272434.58649  0.447     Pd -0.00,-0.00
each element's lowest filling  -272434.58645  0.441     Pd +0.00,+0.00
Our code's search              -272434.58649  0.447     Pd +0.00,+0.00
U-ramping                      -272434.58649  0.447     Pd -0.00,-0.00
